# A swap for F2-1: KY6AgAuBr21

Its self-consistent runs, the preliminary ones and those for corrections included. Energies and band edges depend on the cutoff and k-points, and different programs and functionals share no zero. A gap that is reported also takes in k-points off these meshes
| Program | Functional | Cutoff (eV) | Cell | Å³/atom | k-points | Energy (eV) | Band edges on its mesh (eV) | Pressure (GPa) | Largest force (eV/Å) |
| --- | --- | --- | --- | --- | --- | --- | --- | --- | --- |
| Our DFT code | r2scan+rvv10 | 500 | K2Ag2Y12Au2Br42 | 33.520 | 6 | −208261.54218 | 3.0190 6.1575 | −0.047 | 0.0253 |
| Our DFT code | r2scan+rvv10 | 500 | K2Ag2Y12Au2Br42 | 33.374 | 6 | −208261.54561 | 3.0704 6.1901 | 0.000 | 0.0004 |
| Our DFT code | r2scan+rvv10 | 500 | K2Ag2Y12Au2Br42 | 33.374 | 13 | −208261.54567 | 3.0704 6.1791 | 0.000 | 0.0004 |
| Our DFT code | r2scan+rvv10 | 500 | K2Ag2Y12Au2Br42 | 33.374 | 3 | −208261.51113 | 2.9925 6.1754 | 0.054 | 0.0169 |
| Our DFT code | r2scan+rvv10 (spin) | 500 | K2Ag2Y12Au2Br42 | 33.374 | 3 | −208261.51113 | 2.9925 6.1754 | 0.054 | 0.0169 |
| Our DFT code | r2scan+rvv10 | 500 | Ag2K2Y12Au2Br42 | 33.374 | 3 | −208261.50569 | 2.9945 6.1682 | 0.040 | 0.0075 |
| Our DFT code | r2scan+rvv10 (spin) | 500 | Ag2K2Y12Au2Br42 | 33.374 | 3 | −208261.50569 | 2.9945 6.1682 | 0.040 | 0.0075 |
| Our DFT code | r2scan+rvv10 (spin) | 500 | Ag2K2Y12Au2Br42 | 33.374 | 3 | −208261.50569 | 2.9946 6.1682 | 0.040 | 0.0075 |
| Our DFT code | r2scan+rvv10 | 500 | K2Au2Ag2Y12Br42 | 33.374 | 3 | −208261.30978 | 2.8666 6.1885 | 0.103 | 0.0089 |
| Our DFT code | r2scan+rvv10 (spin) | 500 | K2Au2Ag2Y12Br42 | 33.374 | 3 | −208261.30978 | 2.8666 6.1885 | 0.103 | 0.0089 |
| Our DFT code | r2scan+rvv10 | 500 | K2Ag2Y12Au2Br42 | 33.374 | 7 | −208261.54568 | 3.0704 6.1927 | 0.000 | 0.0004 |
| Our DFT code | r2scan+rvv10 | 500 | K2Ag2Y12Au2Br42 | 33.374 | 6 | −208261.54561 | 3.0704 6.1901 |  |  |
| Our DFT code | r2scan+rvv10 | 500 | K2Ag2Y12Au2Br42 | 33.374 | 3 | −208261.54246 | 3.0706 6.1907 | 0.001 | 0.0010 |
| Our DFT code | r2scan+rvv10 | 500 | K2Ag2Y12Au2Br42 | 33.374 | 7 | −208261.51422 | 2.9938 6.1777 | 0.054 | 0.0170 |
| Our DFT code | r2scan+rvv10 | 500 | Ag2K2Y12Au2Br42 | 33.374 | 7 | −208261.50889 | 2.9960 6.1726 | 0.039 | 0.0071 |
| Our DFT code | r2scan+rvv10 | 500 | K2Ag2Y12Au2Br42 | 33.374 | 3 | −208261.54222 | 3.0698 6.1877 | 0.001 | 0.0097 |
| Our DFT code | r2scan+rvv10 | 500 | K2Ag2Y12Au2Br42 | 33.374 | 7 | −208261.54541 | 3.0696 6.1908 | 0.000 | 0.0100 |
